# Thermal expansion and heat capacity: KLuBr4, polymorph S7

The nominal charges in KLuBr4 are K +1, Lu +3 and Br -1.

Thermal expansion and heat capacity of polymorph S7, from harmonic phonons in the learned potential
| At 300 K | Value | Error bar | The bar covers |
| --- | --- | --- | --- |
| Volume expansion, first order (10⁻⁶/K) | 105.4 | ±14.3 | supercell, mesh and strain; the two theories |
| Grüneisen parameter, αBV/Cv | 0.98 | ±0.13 | supercell, mesh and strain; the two theories |
| Cp (J/(K mol of atoms)) | 25.12 | ±0.23 | supercell, mesh and strain; the expansion's bar |
| Vibrational entropy (J/(K mol of atoms)) | 47.55 | ±0.37 | supercell, mesh and strain |
| Static bulk modulus (GPa) | 10.9 | ±0.1 | supercell, mesh and strain |
| Cp (J/(g K)) | 0.282 | ±0.003 | supercell, mesh and strain; the expansion's bar |
| Debye temperature of the hot limit, from the mean square frequency (K) | 213 | not calculated | nothing |

Linear expansion of S7 at 300 K, to first order (10⁻⁶/K)
| Run | Along a | Along b | Along c | Least principal value | Middle | Greatest |
| --- | --- | --- | --- | --- | --- | --- |
| Main | 29.9 | 50.2 | 22.8 | 5.3 | 49.9 | 50.2 |
| Repeated with other settings | 26.3 | 40.4 | 42.3 | 19.0 | 40.4 | 51.1 |

Against temperature
| T (K) | Volume expansion, first order (10⁻⁶/K) | Volume expansion, quasi-harmonic over volume (10⁻⁶/K) | Cp, first order (J/(g K)) | Bulk modulus, quasi-harmonic over volume (GPa) |
| --- | --- | --- | --- | --- |
| 100 | 92.3 | 100.0 | 0.232 | 10.2 |
| 200 | 103.1 | 113.2 | 0.271 | 9.6 |
| 300 | 105.4 | none | 0.282 | none |
| 400 | 106.2 | none | 0.289 | none |

Sources of the error bar on the first-order volume expansion of S7, added in quadrature
| Source | Arithmetic | Change (10⁻⁶/K) |
| --- | --- | --- |
| supercell, mesh and strain | 110.50 − 105.41 | 5.09 |
| the two theories | (115.67 − 104.58) × 300/250 | 13.31 |

Limits and warnings
No bar covers anharmonicity beyond the quasi-harmonic level or the functional's error.
With the force constants interpolated between the supercell's own wave vectors, S7 has imaginary modes down to 0.29i THz, which are left out of any sum that meets them. At q = (−1/24, 1/24, −5/12) in the conventional cell's reciprocal axes, interpolation gives 0.29i THz, and a supercell that holds that wave vector gives 0.29 THz. So that mode is an artefact of the interpolation.
In S7 43% of the rms force at 600 K isn't harmonic, so its values at that temperature and above are rough.
For K in S7 50% of the rms force isn't harmonic at 300 K, so that element's motion is rough from there.
No separate long-range electric term is added to the phonons, so the splitting of longitudinal from transverse optical modes is missing at Γ and rough near it.
Values above room temperature assume that the phase survives.

Wall time and hardware
The relaxation and the phonons at rest, under strain and at each volume, with their tests, in the learned potential, for S7 (24 atoms in the cell): 18 s on one H100 and 20 CPU cores, both shared with up to five other calculations.
